# A search for the first reaction for F1-1: CoRe6Au

Its self-consistent runs, the preliminary ones and those for corrections included. Energies and band edges depend on the cutoff and k-points, and different programs and functionals share no zero
| Program | Functional | Cutoff (eV) | Cell | Å³/atom | k-points | Energy (eV) | Pressure (GPa) | Largest force (eV/Å) |
| --- | --- | --- | --- | --- | --- | --- | --- | --- |
| VASP | r2scan+rvv10 (spin) | 500 | Co2Re6 | 13.645 | 12 | −350.87484 |  | 0.1345 |
| VASP | r2scan+rvv10 (spin) | 600 | Co2Re6 | 13.424 | 12 | −351.04934 | −0.099 | 0.0003 |
| VASP | r2scan+rvv10 | 500 | Co2Re6 | 13.424 | 35 | −350.93971 |  | 0.0407 |
| VASP | r2scan+rvv10 (spin) | 500 | Co2Re6 | 13.424 | 35 | −350.93971 |  | 0.0325 |
| VASP | r2scan+rvv10 (spin) | 500 | Co2Re6 | 13.424 | 35 | −350.93977 |  | 0.0294 |
| VASP | r2scan+rvv10 (spin) | 500 | Co2Re6 | 13.424 | 35 | −350.93970 |  | 0.0362 |
| VASP | r2scan+rvv10 (spin) | 500 | Co4Re12 | 13.424 | 46 | −701.87862 |  | 0.0332 |
| VASP | r2scan+rvv10 (spin) | 600 | Co2Re6 | 13.424 | 50 | −351.08145 | −0.298 | 0.0202 |
| VASP | r2scan+rvv10 (spin) | 600 | Co2Re6 | 13.424 | 50 | −351.08145 | −0.238 | 0.0220 |
| VASP | r2scan+rvv10 (spin) | 500 | Re4O8 | 10.384 | 12 | −281.70602 |  | 0.0788 |
| VASP | r2scan+rvv10 | 600 | Re4O8 | 10.298 | 20 | −281.79584 | 0.060 | 0.0034 |
| VASP | r2scan+rvv10 (spin) | 500 | Re4O8 | 10.298 | 30 | −281.78414 |  | 0.0148 |
| VASP | r2scan+rvv10 | 500 | Re4O8 | 10.298 | 30 | −281.78414 |  | 0.0146 |
| VASP | r2scan+rvv10 (spin) | 500 | Re4O8 | 10.298 | 30 | −281.78413 |  | 0.0146 |
| VASP | r2scan+rvv10 (spin) | 500 | Re4O8 | 10.298 | 30 | −281.87657 |  | 0.1856 |
| VASP | r2scan+rvv10 (spin) | 500 | Re8O16 | 10.298 | 20 | −563.55415 |  | 0.0157 |
| VASP | r2scan+rvv10 | 500 | Re4O8 | 10.298 | 32 | −281.77643 |  | 0.0156 |
| VASP | r2scan+rvv10 (spin) | 500 | Re8O16 | 10.298 | 18 | −563.56925 |  | 0.0138 |
| VASP | r2scan+rvv10 (spin) | 600 | Re4O8 | 10.349 | 12 | −281.90241 | −0.032 | 0.0060 |
| VASP | r2scan+rvv10 (spin) | 600 | Re4O8 | 10.349 | 39 | −281.91360 | −0.166 | 0.0064 |
